# A search for the whole electrode reaction for F1-1: Mn2Cu2Sn2O9

Its self-consistent runs, the preliminary ones and those for corrections included. Energies and band edges depend on the program, functional, cutoff and k-points
| Program | Functional | Cutoff (eV) | Cell | Å³/atom | k-points | Energy (eV) | Pressure (GPa) | Largest force (eV/Å) |
| --- | --- | --- | --- | --- | --- | --- | --- | --- |
| VASP | r2scan+rvv10 (spin) | 500 | Sn2O4 | 12.091 | 15 | −83.33456 |  | 0.0493 |
| VASP | r2scan+rvv10 | 600 | Sn2O4 | 12.022 | 12 | −83.33614 | −0.017 | 0.0026 |
| VASP | r2scan+rvv10 | 600 | Sn2O4 | 12.022 | 42 | −83.34061 | 0.068 | 0.0047 |
| VASP | r2scan+rvv10 (spin) | 500 | O32Mn12Cu12 | 10.377 | 4 | −590.95398 |  | 0.3385 |
| VASP | r2scan+rvv10 (spin) | 600 | O32Mn12Cu12 | 9.955 | 4 | −592.22249 | 0.019 | 0.0120 |
| VASP | r2scan+rvv10 | 500 | O32Mn12Cu12 | 9.955 | 6 | −568.71748 |  | 0.2670 |
| VASP | r2scan+rvv10 (spin) | 500 | O32Mn12Cu12 | 9.955 | 6 | −592.10106 |  | 0.0236 |
| VASP | r2scan+rvv10 (spin) | 500 | O32Mn12Cu12 | 9.955 | 6 | −592.10105 |  | 0.0227 |
| VASP | r2scan+rvv10 (spin) | 500 | O32Mn12Cu12 | 9.955 | 6 | −592.10107 |  | 0.0237 |
| VASP | r2scan+rvv10 (spin) | 500 | O32Mn12Cu12 | 9.955 | 6 | −591.79950 |  | 0.0877 |
| VASP | r2scan+rvv10 (spin) | 500 | O32Mn12Cu12 | 11.360 | 4 | −585.77240 |  | 0.7540 |
| VASP | r2scan+rvv10 (spin) | 500 | O32Mn12Cu12 | 11.360 | 4 | −586.91173 |  | 0.6986 |
| VASP | r2scan+rvv10 (spin) | 500 | O32Mn12Cu12 | 11.360 | 6 | −586.24424 |  | 0.8192 |
| VASP | r2scan+rvv10 (spin) | 500 | O32Mn12Cu12 | 11.360 | 4 | −586.91172 |  | 0.6991 |
| VASP | r2scan+rvv10 (spin) | 600 | O32Mn12Cu12 | 9.955 | 10 | −592.21870 | −0.004 | 0.0129 |
| VASP | r2scan+rvv10 (spin) | 500 | Sn4Mn4O16 | 10.534 | 8 | −302.06195 |  | 0.0980 |
| VASP | r2scan+rvv10 (spin) | 600 | Sn4Mn4O16 | 10.446 | 8 | −302.14793 | 0.056 | 0.0059 |
| VASP | r2scan+rvv10 | 500 | Sn4Mn4O16 | 10.446 | 8 | −293.01858 |  | 0.5413 |
| VASP | r2scan+rvv10 (spin) | 500 | Sn4Mn4O16 | 10.446 | 8 | −302.07311 |  | 0.0203 |
| VASP | r2scan+rvv10 (spin) | 500 | Sn4Mn4O16 | 10.446 | 8 | −302.02545 |  | 0.0520 |
| VASP | r2scan+rvv10 (spin) | 500 | Sn4Mn4O16 | 10.446 | 8 | −302.06972 |  | 0.0242 |
| VASP | r2scan+rvv10 (spin) | 600 | Sn4Mn4O16 | 10.446 | 24 | −302.15065 | 0.192 | 0.0062 |
| VASP | r2scan+rvv10 (spin) | 500 | Cu2O2 | 10.677 | 42 | −35.73753 |  | 0.0055 |
| VASP | r2scan+rvv10 (spin) | 600 | Cu2O2 | 10.638 | 57 | −35.72753 | −0.045 | 0.0028 |
| VASP | r2scan+rvv10 | 500 | Cu2O2 | 10.638 | 86 | −35.61277 |  | 0.0047 |
| VASP | r2scan+rvv10 (spin) | 500 | Cu2O2 | 10.638 | 86 | −35.73979 |  | 0.0046 |
| VASP | r2scan+rvv10 (spin) | 500 | Cu2O2 | 10.638 | 86 | −35.78829 |  | 0.0045 |
| VASP | r2scan+rvv10 (spin) | 500 | Cu4O4 | 10.638 | 48 | −71.57900 |  | 0.0021 |
| VASP | r2scan+rvv10 (spin) | 500 | Cu4O4 | 10.638 | 48 | −71.57279 |  | 0.0023 |
| VASP | r2scan+rvv10 (spin) | 500 | Cu4O4 | 10.638 | 50 | −71.60524 |  | 0.1669 |
| VASP | r2scan+rvv10 (spin) | 500 | Cu2O2 | 10.638 | 95 | −35.73916 |  | 0.0037 |
| VASP | r2scan+rvv10 (spin) | 500 | Cu8O8 | 10.638 | 24 | −143.19536 |  | 0.0030 |
| VASP | r2scan+rvv10 (spin) | 500 | Cu4O4 | 10.638 | 44 | −71.63951 |  | 0.0031 |
| VASP | r2scan+rvv10 (spin) | 500 | Cu2O2 | 10.638 | 88 | −35.73870 |  | 0.0046 |
| VASP | r2scan+rvv10 (spin) | 600 | Cu4O4 | 10.656 | 21 | −71.61366 | 0.119 | 0.0061 |
| VASP | r2scan+rvv10 | 600 | Cu2O2 | 10.624 | 57 | −35.60778 | −0.084 | 0.0118 |
| VASP | r2scan+rvv10 (spin) | 600 | Cu4O4 | 10.656 | 58 | −71.61347 | −0.109 | 0.0073 |
| VASP | r2scan+rvv10 | 600 | Cu2O2 | 10.624 | 694 | −35.60685 | −0.073 | 0.0123 |
| VASP | r2scan+rvv10 (spin) | 500 | Mn16O24 | 10.415 | 4 | −453.12808 |  | 4.1524 |
| VASP | r2scan+rvv10 (spin) | 600 | Mn16O24 | 10.373 | 4 | −480.54114 | −0.032 | 0.0268 |
| VASP | r2scan+rvv10 (spin) | 500 | Mn16O24 | 10.373 | 7 | −478.94464 |  | 0.3847 |
| VASP | r2scan+rvv10 (spin) | 500 | Mn16O24 | 10.373 | 7 | −480.37011 |  | 0.0348 |
| VASP | r2scan+rvv10 (spin) | 500 | Mn16O24 | 10.373 | 14 | −479.34911 |  | 0.3765 |
| VASP | r2scan+rvv10 (spin) | 600 | Mn16O24 | 10.333 | 10 | −479.89229 | 0.032 | 0.0321 |
| VASP | r2scan+rvv10 (spin) | 600 | Mn16O24 | 10.373 | 11 | −480.52869 | −0.057 | 0.0256 |
| VASP | r2scan+rvv10 (spin) | 600 | Mn16O24 | 10.333 | 21 | −479.89229 | 0.032 | 0.0319 |
| VASP | r2scan+rvv10 (spin) | 500 | Sn12O24 | 12.013 | 6 | −499.65001 |  | 0.0406 |
| VASP | r2scan+rvv10 | 600 | Sn12O24 | 11.934 | 6 | −499.66321 | 0.078 | 0.0116 |
| VASP | r2scan+rvv10 | 600 | Sn12O24 | 11.934 | 18 | −499.67825 | 0.017 | 0.0098 |
| VASP | r2scan+rvv10 (spin) | 500 | Cu7Li1 | 11.500 | 26 | −77.95691 |  | 0.1118 |
| VASP | r2scan+rvv10 | 600 | Cu7Li1 | 11.353 | 50 | −77.89188 | 0.093 | 0.0103 |
| VASP | r2scan+rvv10 (spin) | 500 | Cu7Li1 | 11.353 | 146 | −77.91966 |  | 0.0197 |
| VASP | r2scan+rvv10 | 500 | Cu7Li1 | 11.353 | 146 | −77.91966 |  | 0.0212 |
| VASP | r2scan+rvv10 | 600 | Cu7Li1 | 11.353 | 272 | −77.86855 | −0.115 | 0.0181 |
| VASP | r2scan+rvv10 (spin) | 500 | Cu1Mn2 | 13.365 | 21 | −42.15682 |  | 0.4028 |
| VASP | r2scan+rvv10 (spin) | 600 | Cu1Mn2 | 13.253 | 27 | −42.36604 | −0.124 | 0.0190 |
| VASP | r2scan+rvv10 (spin) | 600 | Cu1Mn2 | 13.998 | 30 | −42.37333 | −0.095 | 0.0138 |
| VASP | r2scan+rvv10 (spin) | 500 | Cu1Mn2 | 13.998 | 60 | −42.56169 |  | 0.4670 |
| VASP | r2scan+rvv10 (spin) | 500 | Cu1Mn2 | 13.998 | 60 | −42.32227 |  | 0.1127 |
| VASP | r2scan+rvv10 (spin) | 500 | Cu2Mn4 | 13.998 | 58 | −85.19526 |  | 0.2755 |
| VASP | r2scan+rvv10 (spin) | 500 | Cu2Mn4 | 13.998 | 40 | −84.61157 |  | 0.2156 |
| VASP | r2scan+rvv10 (spin) | 500 | Cu2Mn4 | 13.998 | 40 | −85.19444 |  | 0.3236 |
| VASP | r2scan+rvv10 (spin) | 500 | Cu2Mn4 | 13.998 | 58 | −84.88508 |  | 0.2819 |
| VASP | r2scan+rvv10 (spin) | 500 | Cu2Mn4 | 13.998 | 86 | −84.88605 |  | 0.4172 |
| VASP | r2scan+rvv10 (spin) | 500 | Cu1Mn2 | 13.998 | 65 | −42.32032 |  | 0.0791 |
| VASP | r2scan+rvv10 (spin) | 500 | Cu2Mn4 | 13.998 | 86 | −84.58225 |  | 0.5352 |
| VASP | r2scan+rvv10 (spin) | 600 | Cu2Mn4 | 13.414 | 20 | −85.51876 | 0.085 | 0.0151 |
| VASP | r2scan+rvv10 (spin) | 600 | Cu2Mn4 | 13.435 | 18 | −85.53152 | 0.190 | 0.0133 |
| VASP | r2scan+rvv10 (spin) | 600 | Cu2Mn4 | 13.435 | 72 | −85.51183 | 0.075 | 0.0256 |
| VASP | r2scan+rvv10 (spin) | 500 | Cu1Mn2 | 13.435 | 65 | −42.26304 |  | 0.3839 |
| VASP | r2scan+rvv10 (spin) | 500 | Cu1Mn2 | 13.435 | 65 | −42.94925 |  | 0.0845 |
| VASP | r2scan+rvv10 (spin) | 500 | Cu2Mn4 | 13.435 | 62 | −84.59858 |  | 0.3120 |
| VASP | r2scan+rvv10 (spin) | 500 | Cu2Mn4 | 13.435 | 44 | −85.50848 |  | 0.0402 |
| VASP | r2scan+rvv10 (spin) | 600 | Cu1Mn2 | 13.212 | 27 | −43.04091 | 0.008 | 0.0139 |
| VASP | r2scan+rvv10 (spin) | 600 | Cu1Mn2 | 13.212 | 264 | −43.02760 | −0.007 | 0.0113 |
| VASP | r2scan+rvv10 (spin) | 500 | Li2O1 | 7.961 | 16 | −19.90133 |  | 0.0000 |
| VASP | r2scan+rvv10 | 600 | Li2O1 | 7.968 | 10 | −19.90801 | 0.002 | 0.0000 |
| VASP | r2scan+rvv10 | 600 | Li2O1 | 7.968 | 35 | −19.90823 | 0.003 | 0.0000 |
| VASP | r2scan+rvv10 (spin) | 500 | Li30Sn8 | 18.597 | 3 | −331.44023 |  | 0.0499 |
| VASP | r2scan+rvv10 | 600 | Li30Sn8 | 18.611 | 4 | −331.71200 | 0.066 | 0.0054 |
| VASP | r2scan+rvv10 | 600 | Li30Sn8 | 18.611 | 8 | −331.67467 | −0.026 | 0.0121 |
| VASP | r2scan+rvv10 (spin) | 500 | Li3Cu13 | 11.547 | 12 | −148.78342 |  | 0.0950 |
| VASP | r2scan+rvv10 | 600 | Li3Cu13 | 11.429 | 12 | −149.18695 | 0.005 | 0.0124 |
| VASP | r2scan+rvv10 (spin) | 500 | Li3Cu13 | 11.429 | 36 | −149.23743 |  | 0.1002 |
| VASP | r2scan+rvv10 | 500 | Li3Cu13 | 11.429 | 36 | −149.23742 |  | 0.0978 |
| VASP | r2scan+rvv10 | 600 | Li3Cu13 | 11.429 | 55 | −149.15901 | −0.312 | 0.0647 |
| VASP | r2scan+rvv10 (spin) | 500 | Li16O8 | 7.962 | 12 | −159.20865 |  | 0.0279 |
| VASP | r2scan+rvv10 | 600 | Li16O8 | 7.965 | 8 | −159.26018 | −0.021 | 0.0316 |
| VASP | r2scan+rvv10 | 600 | Li16O8 | 7.965 | 27 | −159.26097 | −0.023 | 0.0314 |
| VASP | r2scan+rvv10 (spin) | 500 | Li14Sn4 | 17.565 | 8 | −161.37037 |  | 0.0787 |
| VASP | r2scan+rvv10 | 600 | Li14Sn4 | 17.580 | 11 | −161.52175 | 0.005 | 0.0245 |
| VASP | r2scan+rvv10 | 600 | Li14Sn4 | 17.580 | 33 | −161.52746 | −0.128 | 0.0595 |
| VASP | r2scan+rvv10 (spin) | 500 | Cu1 | 11.454 | 20 | −10.59247 |  | 0.0000 |
| VASP | r2scan+rvv10 | 600 | Cu1 | 11.268 | 72 | −10.54407 | −0.086 | 0.0000 |
| VASP | r2scan+rvv10 (spin) | 500 | Cu1 | 11.268 | 120 | −10.55269 |  | 0.0000 |
| VASP | r2scan+rvv10 | 500 | Cu1 | 11.268 | 120 | −10.55269 |  | 0.0000 |
| VASP | r2scan+rvv10 | 600 | Cu1 | 11.268 | 286 | −10.54507 | 0.047 | 0.0000 |
